# Inelastic neutron scattering: Ga2Ir3Pb3O12, polymorph S10

The nominal charges in Ga2Ir3Pb3O12 are Ga +3, Ir +4, Pb +2 and O -2.

Inelastic neutron scattering of polymorph S10: peaks of a powder's coherent one-phonon spectrum at 20 K, from the learned potential's phonons, averaged over Q from 2 to 10 1/Å
A peak is a bin, 1.18 meV wide, that stands over three combined standard errors above the dip between it and any higher one. The search starts after the first bin that lies wholly above 0.1 THz, and at most the ten highest are listed.
| Energy (meV) | THz | S (fm² per meV and atom) | Standard error of S over ten batches of directions |
| --- | --- | --- | --- |
| 5.3 | 1.29 | 0.1165 | ±0.0046 |
| 7.7 | 1.86 | 0.1101 | ±0.0019 |
| 10.1 | 2.44 | 0.1113 | ±0.0021 |
| 14.8 | 3.58 | 0.0768 | ±0.0027 |
| 20.7 | 5.01 | 0.0441 | ±0.0010 |
| 35.0 | 8.45 | 0.0504 | ±0.0010 |
| 42.1 | 10.17 | 0.0528 | ±0.0014 |
| 45.6 | 11.03 | 0.0453 | ±0.0012 |
| 65.8 | 15.90 | 0.0456 | ±0.0006 |
| 69.3 | 16.76 | 0.0472 | ±0.0009 |

Limits and warnings
The bars cover the sampling alone. Incoherent scattering, absorption, scattering by several phonons and the modes' widths are left out, as is which Q and E an instrument can reach.
No separate long-range electric term is added to the phonons, so the splitting of longitudinal from transverse optical modes is missing at Γ and rough near it.
Neutrons are strongly absorbed by natural Ir, and that absorption is left out.
The potential has no spins, and magnetic scattering is left out.

Wall time and hardware
The phonons, the pair distributions and the neutron spectra together, in the learned potential, for S10 (20 atoms in the cell): 48 s on one H100 and 20 CPU cores, both shared with up to five other calculations.
